# A search for the first reaction for F1-1: Si4SnPbO12

Its self-consistent runs, the preliminary ones and those for corrections included. Energies and band edges depend on the cutoff and k-points, and different programs and functionals share no zero
| Program | Functional | Cutoff (eV) | Cell | Å³/atom | k-points | Energy (eV) | Pressure (GPa) | Largest force (eV/Å) |
| --- | --- | --- | --- | --- | --- | --- | --- | --- |
| VASP | r2scan+rvv10 (spin) | 500 | Pb4O8 | 13.766 | 12 | −280.52126 |  | 0.0441 |
| VASP | r2scan+rvv10 | 600 | Pb4O8 | 13.588 | 16 | −280.52996 | −0.017 | 0.0040 |
| VASP | r2scan+rvv10 | 600 | Pb4O8 | 13.588 | 63 | −280.52738 | −0.116 | 0.0038 |
| VASP | r2scan+rvv10 (spin) | 500 | Si3O6 | 12.652 | 13 | −88.07432 |  | 0.0494 |
| VASP | r2scan+rvv10 | 600 | Si3O6 | 12.206 | 7 | −88.09408 | −0.076 | 0.0245 |
| VASP | r2scan+rvv10 | 600 | Si3O6 | 12.206 | 27 | −88.09413 | −0.072 | 0.0242 |
| VASP | r2scan+rvv10 (spin) | 500 | Sn2O4 | 12.091 | 15 | −83.33456 |  | 0.0493 |
| VASP | r2scan+rvv10 | 600 | Sn2O4 | 12.034 | 12 | −83.33603 | −0.226 | 0.0032 |
| VASP | r2scan+rvv10 | 600 | Sn2O4 | 12.034 | 42 | −83.34061 | −0.148 | 0.0051 |
| VASP | r2scan+rvv10 (spin) | 500 | Pb1Pt7 | 16.281 | 8 | −413.29242 |  | 0.0000 |
| VASP | r2scan+rvv10 | 600 | Pb1Pt7 | 16.003 | 8 | −413.36431 | −0.030 | 0.0000 |
| VASP | r2scan+rvv10 (spin) | 500 | Pb1Pt7 | 16.003 | 16 | −413.22651 |  | 0.0000 |
| VASP | r2scan+rvv10 | 500 | Pb1Pt7 | 16.003 | 16 | −413.22651 |  | 0.0000 |
| VASP | r2scan+rvv10 | 600 | Pb1Pt7 | 16.003 | 20 | −413.28922 | 0.545 | 0.0000 |
| VASP | r2scan+rvv10 (spin) | 500 | Pt4Pb2O8 | 13.366 | 19 | −373.93947 |  | 0.1847 |
| VASP | r2scan+rvv10 (spin) | 600 | Pt4Pb2O8 | 13.157 | 26 | −373.98291 | 0.014 | 0.0180 |
| VASP | r2scan+rvv10 | 500 | Pt4Pb2O8 | 13.157 | 42 | −374.00896 |  | 0.0740 |
| VASP | r2scan+rvv10 (spin) | 500 | Pt4Pb2O8 | 13.157 | 42 | −374.00893 |  | 0.0734 |
| VASP | r2scan+rvv10 (spin) | 500 | Pt4Pb2O8 | 13.157 | 42 | −374.00893 |  | 0.0726 |
| VASP | r2scan+rvv10 (spin) | 500 | Pt4Pb2O8 | 13.157 | 42 | −374.00907 |  | 0.0656 |
| VASP | r2scan+rvv10 (spin) | 500 | Pt4Pb2O8 | 13.157 | 42 | −374.00903 |  | 0.0752 |
| VASP | r2scan+rvv10 (spin) | 500 | Pt4Pb2O8 | 13.157 | 42 | −374.00896 |  | 0.0736 |
| VASP | r2scan+rvv10 (spin) | 500 | Pt4Pb2O8 | 13.157 | 42 | −374.00903 |  | 0.0767 |
| VASP | r2scan+rvv10 (spin) | 600 | Pt4Pb2O8 | 13.157 | 128 | −374.10653 | −0.176 | 0.0718 |
| VASP | r2scan+rvv10 (spin) | 600 | Pt4Pb2O8 | 13.157 | 128 | −374.10653 | −0.177 | 0.0719 |
| VASP | r2scan+rvv10 (spin) | 500 | Si12Pb12O36 | 15.133 | 4 | −1122.52062 |  | 0.1347 |
| VASP | r2scan+rvv10 | 600 | Si12Pb12O36 | 14.601 | 4 | −1122.73756 | 0.036 | 0.0083 |
| VASP | r2scan+rvv10 | 600 | Si12Pb12O36 | 14.601 | 13 | −1122.73753 | 0.020 | 0.0084 |
